# A search for the voltage window for F1-1: K2Ca2Ge3F18

Its self-consistent runs, the preliminary ones and those for corrections included. Energies and band edges depend on the cutoff and k-points, and different programs and functionals share no zero
| Program | Functional | Cutoff (eV) | Cell | Å³/atom | k-points | Energy (eV) | Pressure (GPa) | Largest force (eV/Å) |
| --- | --- | --- | --- | --- | --- | --- | --- | --- |
| VASP | r2scan+rvv10 (spin) | 500 | Ca1F6Ge1 | 13.878 | 10 | −68.59895 |  | 0.1273 |
| VASP | r2scan+rvv10 | 600 | Ca1F6Ge1 | 13.299 | 6 | −68.59001 | 0.044 | 0.0072 |
| VASP | r2scan+rvv10 | 600 | Ca1F6Ge1 | 13.299 | 40 | −68.59061 | 0.061 | 0.0076 |
| VASP | r2scan+rvv10 (spin) | 500 | K2Ge1F6 | 13.944 | 12 | −73.98475 |  | 0.0758 |
| VASP | r2scan+rvv10 | 600 | K2Ge1F6 | 13.527 | 10 | −73.98352 | 0.031 | 0.0062 |
| VASP | r2scan+rvv10 | 600 | K2Ge1F6 | 13.527 | 27 | −73.98304 | 0.063 | 0.0064 |
| VASP | r2scan+rvv10 (spin) | 500 | Ca1F2 | 13.533 | 10 | −30.16720 |  | 0.0000 |
| VASP | r2scan+rvv10 | 600 | Ca1F2 | 13.219 | 8 | −30.17697 | 0.034 | 0.0000 |
| VASP | r2scan+rvv10 | 600 | Ca1F2 | 13.219 | 29 | −30.17707 | 0.015 | 0.0000 |
| VASP | r2scan+rvv10 (spin) | 500 | K4Ge2F12 | 14.406 | 8 | −147.86744 |  | 0.0738 |
| VASP | r2scan+rvv10 | 600 | K4Ge2F12 | 13.961 | 6 | −147.85639 | −0.001 | 0.0059 |
| VASP | r2scan+rvv10 | 600 | K4Ge2F12 | 13.961 | 18 | −147.85622 | −0.029 | 0.0060 |
| VASP | r2scan+rvv10 (spin) | 500 | Ca2Ge4F20 | 14.318 | 8 | −212.52219 |  | 0.3079 |
| VASP | r2scan+rvv10 | 600 | Ca2Ge4F20 | 13.690 | 7 | −212.83224 | −0.016 | 0.0373 |
| VASP | r2scan+rvv10 | 600 | Ca2Ge4F20 | 13.690 | 31 | −212.82912 | −0.020 | 0.0384 |
| VASP | r2scan+rvv10 (spin) | 500 | K4Ge4F20 | 14.390 | 6 | −223.57359 |  | 0.2119 |
| VASP | r2scan+rvv10 | 600 | K4Ge4F20 | 13.535 | 6 | −223.64377 | 0.055 | 0.0260 |
| VASP | r2scan+rvv10 | 600 | K4Ge4F20 | 13.535 | 18 | −223.64448 | 0.035 | 0.0541 |
